# A swap for F2-1: Be6Si2SeCl24

Its self-consistent runs, the preliminary ones and those for corrections included. Energies and band edges depend on the cutoff and k-points, and different programs and functionals share no zero. A gap that is reported also takes in k-points off these meshes
| Program | Functional | Cutoff (eV) | Cell | Å³/atom | k-points | Energy (eV) | Band edges on its mesh (eV) | Pressure (GPa) | Largest force (eV/Å) |
| --- | --- | --- | --- | --- | --- | --- | --- | --- | --- |
| Our DFT code | r2scan+rvv10 | 500 | Be6Si2Se1Cl24 | 24.180 | 10 | −33347.92488 | 1.0390 3.9331 | −0.053 | 0.0509 |
| Our DFT code | r2scan+rvv10 | 500 | Be6Si2Se1Cl24 | 24.176 | 10 | −33347.92653 | 1.0366 3.9222 | −0.000 | 0.0007 |
| Our DFT code | r2scan+rvv10 | 500 | Be6Si2Se1Cl24 | 24.176 | 36 | −33347.92653 | 1.0404 3.9222 | −0.000 | 0.0007 |
| Our DFT code | r2scan+rvv10 | 500 | Be12Si4Se2Cl48 | 24.176 | 3 | −66693.31694 | 1.5232 3.7081 | 0.322 | 0.0167 |
| Our DFT code | r2scan+rvv10 (spin) | 500 | Be12Si4Se2Cl48 | 24.176 | 3 | −66693.31694 | 1.5232 3.7081 | 0.322 | 0.0167 |
| Our DFT code | r2scan+rvv10 | 500 | Be12Si4Se2Cl48 | 24.176 | 3 | −66693.07511 | 1.6531 3.3273 | 0.188 | 0.0132 |
| Our DFT code | r2scan+rvv10 (spin) | 500 | Be12Si4Se2Cl48 | 24.176 | 3 | −66693.07511 | 1.6531 3.3273 | 0.188 | 0.0133 |
| Our DFT code | r2scan+rvv10 | 500 | Be12Si4Se2Cl48 | 24.176 | 3 | −66693.11999 | 1.6495 3.4107 | 0.534 | 0.0106 |
| Our DFT code | r2scan+rvv10 (spin) | 500 | Be12Si4Se2Cl48 | 24.176 | 3 | −66693.11999 | 1.6495 3.4106 | 0.534 | 0.0106 |
| Our DFT code | r2scan+rvv10 (spin) | 500 | Be12Si4Se2Cl48 | 24.176 | 3 | −66693.11999 | 1.6495 3.4107 | 0.534 | 0.0106 |
| Our DFT code | r2scan+rvv10 | 500 | Be6Si2Se1Cl24 | 24.176 | 13 | −33347.92654 | 1.0366 3.9268 | −0.000 | 0.0008 |
| Our DFT code | r2scan+rvv10 | 500 | Be6Si2Se1Cl24 | 24.176 | 10 | −33347.92653 | 1.0366 3.9222 |  |  |
| Our DFT code | r2scan+rvv10 | 500 | Be6Si2Se1Cl24 | 24.176 | 5 | −33347.92629 | 1.0316 3.9311 | 0.000 | 0.0008 |
| Our DFT code | r2scan+rvv10 | 500 | Be12Si4Se2Cl48 | 24.176 | 7 | −66693.31755 | 1.5231 3.7103 | 0.322 | 0.0167 |
| Our DFT code | r2scan+rvv10 | 500 | Be12Si4Se2Cl48 | 24.176 | 3 | −66695.85257 | 1.0317 3.9313 | −0.000 | 0.0061 |
